# Thermal conductivity of the lattice: Ba2AuF7, polymorph S6

The DFT runs are in VASP (r²SCAN+rVV10).

The nominal charges in Ba2AuF7 are Ba +2, Au +3 and F -1.

Thermal conductivity of the lattice of polymorph S6, from three-phonon and isotope scattering in the learned potential (phono3py, relaxation times, with the terms between branches)
| T (K) | Mean over directions (W/(m K)) | Share from coherence between branches |
| --- | --- | --- |
| 100 | 1.15 | 20% |
| 200 | 0.852 | 40% |
| 300 | 0.760 | 51% |
| 600 | 0.649 | 69% |
| 900 | 0.605 | 77% |

At 300 K, in W/(m K)
| Mean | Error bar | Along a | Along b | Along c | Mean with 30 nm grains |
| --- | --- | --- | --- | --- | --- |
| 0.76 | ±0.09 | 0.699 | 0.845 | 0.736 | 0.724 |

Sources of the error bar of S6, added in quadrature
| Source | Arithmetic | Change (W/(m K)) |
| --- | --- | --- |
| Mesh, carried on to an endless one | (0.760 − 0.736)/(∛(330/160) − 1) | 0.088 |
| Range of the constants | 0.766 − 0.736 | 0.030 |
| The potential against DFT, in the particle part | 0.372 × (0.98²/0.98^3.5 − 1) | 0.011 |
| The potential against DFT, in the coherence | 0.388 × (1/√0.98 − 1) | 0.004 |

Diffusivity κ/C and effusivity √(κC) of S6, from the mean conductivity and the harmonic heat capacity
| T (K) | κ (W/(m K)) | C (MJ/(m³ K)) | Diffusivity (mm²/s) | Effusivity (W √s/(m² K)) |
| --- | --- | --- | --- | --- |
| 100 | 1.15 | 1.36 | 0.841 | 1250 |
| 300 | 0.760 | 2.22 | 0.343 | 1300 |
| 600 | 0.649 | 2.43 | 0.267 | 1260 |

The modes of S6 at 300 K, with medians weighted by the heat carried as particles
| Median frequency (THz) | Speed (km/s) | Lifetime (ps) | Mean free path (nm) |
| --- | --- | --- | --- |
| 1.7 | 1.32 | 1.3 | 1.3 |

Anharmonicity of S6
| T (K) | Width ÷ frequency, capped at 100%, mean by heat capacity | Heat capacity in overdamped modes | Anharmonic share of the rms force |
| --- | --- | --- | --- |
| 100 | 3.3% | 0.0% | 20% |
| 300 | 8.5% | 0.0% | 35% |
| 600 | 16.1% | 0.0% | 52% |

The potential's forces over r²SCAN+rVV10's, in a shaken cell of S6
| Part | Ratio | Rms miss |
| --- | --- | --- |
| Harmonic | 0.98 | 3% |
| Anharmonic | 0.98 | 3% |

Limits and warnings
The bar is the mean's alone, and covers the mesh and the range of the third-order constants, and the potential's difference from DFT. It doesn't cover the harmonic supercell's size, four-phonon scattering, the shift of frequencies with temperature or defects, which may matter more.
A screw axis or glide plane pairs bands on the zone's faces. Where the mesh has points there, their heat can be counted as coherence, so that share may be too high and the particle part too low. The total is hardly affected, but the figures for grains and free paths rest on the particle part.
In S6 the modes' widths at 300 K average 8% of their frequencies, counting none as over 100%, and modes wider than their frequency hold 0.0% of the heat capacity. The theory takes the widths to be small, so the value is far rougher than its bar.
In S6 52% of the rms force at 600 K isn't harmonic, so its values at that temperature and above are rough.
For Ba in S6 47% of the rms force isn't harmonic at 300 K, so that element's motion is rough from there.
No separate long-range electric term is added to the phonons, so the splitting of longitudinal from transverse optical modes is missing at Γ and rough near it.
The values are for a perfect crystal, and assume that the phase survives at each temperature.

Wall time and hardware
The test of anharmonicity, the third-order constants and phono3py's three runs, in the learned potential, for S6 (20 atoms in the cell): 383 s on one H100 and 20 CPU cores, both shared with up to five other calculations.
Three self-consistent points with forces in r²SCAN+rVV10 (VASP, without symmetry), for S6 (20 atoms in the cell): 9 min on 16 CPU cores.


